# Carrier masses: MnV3Pd2F21, polymorph S165

The nominal charges in MnV3Pd2F21 are Mn +2, V +5, Pd +2 and F -1.

Band edges (VASP, r²SCAN+U without spin–orbit coupling; interpolated by BoltzTraP2)
| State | Share that it stands for at 300 K | k-points | Valence top (eV) | Conduction bottom (eV) | Gap (eV) | Fit's miss at held-out points (meV) |
| --- | --- | --- | --- | --- | --- | --- |
| S165 | 1.00 | 132 | 0.430 | 0.984 | 0.554 | 0.1 |

Spins
U − J is 2.5 eV on V d, as fixed by matching half of HSE06's gap in this compound; 2.5 eV on Mn d, as fixed by matching half of HSE06's gap in this compound; 2.5 eV on Pd d, as fixed by matching half of HSE06's gap in this compound. The moments were started parallel, as in the lowest of the calculated orders that fit this cell, and the cell ended with 5.0 μB. That state is kept at every temperature. That parts the two spins' edges by 13 meV for holes and 89 meV for electrons. Once heat disorders the moments both spins would count alike, which can double a band's effective density of states and add up to (k/e) ln 2 to the size of its Seebeck coefficient.

Effective masses at 300 K and a net doping of 10¹⁷ per cm³, in mₑ (BoltzTraP2; the conductivity mass is the harmonic mean of three perpendicular axes; k and [u v w], a lattice direction within 8°, refer to the cell that was run, which may be oblique and unlike the conventional one, and directions in round brackets are Cartesian in its frame; ± is the largest change with a tenth of the k-points left out)
| State | Carriers | Edge at k | Valleys there, with spin | Band's width (eV) | Conductivity mass | Lightest | Heaviest | Density-of-states mass |
| --- | --- | --- | --- | --- | --- | --- | --- | --- |
| S165 | holes | (0, 0, 0.5) | 2 | 0.22 | 8.56 ± 0.01 | 4.8 along (0.95, 0.32, −0.01) | over 30 along [0 1 2] | 5.6 |
| S165 | electrons | (0, 0, 0.5) | 1 | 0.02 | over 30 | over 30 along [1 1 0] | over 30 along [0 1 2] | flat |

The undoped crystal, with the gap for atoms at rest as these bands have it
| State | T (K) | Gap (eV) | N_c (per cm³) | N_v (per cm³) | Carriers of each kind (per cm³) |
| --- | --- | --- | --- | --- | --- |
| S165 | 300 | 0.55 | 1.8×10²¹ | 3.3×10²⁰ | 1.7×10¹⁶ |
| S165 | 600 | 0.55 | 2.6×10²¹ | 9.9×10²⁰ | 7.6×10¹⁸ |
| S165 | 900 | 0.55 | 3.2×10²¹ | 1.8×10²¹ | 6.7×10¹⁹ |

No mobility from the Boltzmann equation
For holes and electrons: Moments that heat has disordered would scatter the carriers and change their bands, which this calculation leaves out.

The open shells' filling is the one in which this run settled, from one start. If another filling lies lower, the gap could differ, and the masses by far more than their error bars.

Wall time and hardware
VASP, r²SCAN+U, the density and the bands at 132 k-points, with their fit; 27 atoms; 3620 s on 60 CPUs (AMD EPYC)
BoltzTraP2, four fits of the bands with their transport sums; 27 atoms; 21 s on 4 CPUs (Intel Xeon @ 2.80GHz)
BoltzTraP2, one fit with the sums for the Hall factor; 27 atoms; 19 s on 16 CPUs (Intel Xeon @ 2.80GHz)
